# Local structure and the atoms' vibrations: YMnCNO3, polymorph S3

The nominal charges in YMnCNO3 are Y +3, Mn +2, C +4, N -3 and O -2.

Local structure and the atoms' vibrations of polymorph S3: near contacts, from the learned potential's harmonic phonons
| Pair | Contacts in the primitive cell | Mean length (Å) | Static variance (Å²) | Thermal σ² at 20 K (Å²) | At 300 K | Range of lengths (Å) | Range of σ² at 300 K |
| --- | --- | --- | --- | --- | --- | --- | --- |
| C–N | 4 | 1.224 | 0.0000 | 0.0014 | 0.0014 | 1.221 to 1.228 | 0.0014 to 0.0015 |
| C–O | 6 | 1.285 | 0.0001 | 0.0018 | 0.0019 | 1.276 to 1.294 | 0.0018 to 0.0019 |
| Mn–N | 4 | 2.157 | 0.0042 | 0.0038 | 0.0061 | 2.093 to 2.222 | 0.0047 to 0.0075 |
| Y–N | 8 | 2.515 | 0.0016 | 0.0042 | 0.0080 | 2.478 to 2.577 | 0.0068 to 0.0103 |
| Mn–O | 18 | 2.239 | 0.0290 | 0.0061 | 0.0227 | 1.987 to 2.554 | 0.0036 to 0.0683 |
| Y–O | 20 | 2.292 | 0.0152 | 0.0034 | 0.0063 | 2.151 to 2.520 | 0.0034 to 0.0126 |

The atoms' vibrations in S3, where β is the reduced partition function ratio for a nominal isotope one unit heavier than the element's mean mass
| Element | Kinetic energy at 300 K (meV) | Mean force constant (N/m) | 1000 ln β per mass unit at 300 K | At 600 K |
| --- | --- | --- | --- | --- |
| C | 94.73 | 888 | 166.36 | 56.73 |
| N | 68.20 | 510 | 75.83 | 24.88 |
| O | 56.64 | 285 | 40.65 | 11.85 |
| Mn | 41.96 | 146 | 2.20 | 0.57 |
| Y | 42.27 | 257 | 1.50 | 0.39 |

Limits and warnings
The motion is harmonic, so the peaks are symmetric. These values have no error bar of their own.
The potential has no spins, so magnetic order, its heat capacity and its coupling to the lattice are left out.
In S3 45% of the rms force at 600 K isn't harmonic, so its values at that temperature and above are rough.
For Mn in S3 55% of the rms force isn't harmonic at 300 K, so that element's motion is rough from there.
No separate long-range electric term is added to the phonons, so the splitting of longitudinal from transverse optical modes is missing at Γ and rough near it.

Wall time and hardware
The phonons, the pair distributions and the neutron spectra together, in the learned potential, for S3 (28 atoms in the cell): 43 s on one H100 and 20 CPU cores, both shared with up to five other calculations.
